# Powder patterns and thermal motion: Na3Hg2HN6O19, polymorph S46

DFT here is VASP in r²SCAN+rVV10.

The nominal charges in Na3Hg2HN6O19 are Na +1, Hg +2, H +1, N +5 and O -2.

Conventional cell of polymorph S46 at 300 K, from DFT's static cell and the learned potential's expansion by zero-point and thermal motion together
| Space group | a (Å) | b | c | α (°) | β | γ |
| --- | --- | --- | --- | --- | --- | --- |
| P1 | 8.072 | 8.319 | 11.858 | 92.5 | 91.5 | 90.6 |

Its highest X-ray peaks from 2θ = 3.1° to 70°, simulated for a wavelength of 1.5406 Å and lines 0.12° wide, each given by the reflection that adds the most at its top, and how far the learned potential's own cell would shift that
| h k l | d (Å) | 2θ (°) | Peak's height (highest = 100) | Shift in 2θ (°) |
| --- | --- | --- | --- | --- |
| 1 0 0 | 8.069 | 10.96 | 61 | −0.01 |
| 0 1 1 | 6.665 | 13.27 | 63 | −0.11 |
| 1 0 1 | 6.590 | 13.43 | 100 | −0.04 |
| 1 −1 1 | 5.250 | 16.88 | 83 | −0.14 |
| 0 1 2 | 4.725 | 18.77 | 74 | −0.16 |
| 0 2 −1 | 3.976 | 22.34 | 64 | −0.29 |

Mean square displacements in S46 at 300 K, in the learned potential (Å²)
| H | N | O | Na | Hg |
| --- | --- | --- | --- | --- |
| 0.0624 | 0.0289 | 0.0450 | 0.0314 | 0.0257 |

Limits and warnings
Texture, absorption, anomalous scattering and diffuse scattering are left out.
Neutrons are strongly absorbed by natural Hg, and that absorption is left out.
With the force constants interpolated between the supercell's own wave vectors, S46 has imaginary modes down to 0.23i THz, which are left out of any sum that meets them. At q = (1/2, 1/2, 1/2) in the conventional cell's reciprocal axes, interpolation gives 0.23i THz, and a supercell that holds that wave vector gives 0.12i THz. So the potential has a weak instability there, and values that hang on the lowest modes are unsure.
In S46 53% of the rms force at 300 K isn't harmonic, so its values at that temperature and above are rough.
For H in S46 63% of the rms force isn't harmonic at 100 K, so that element's motion is rough from there.
No separate long-range electric term is added to the phonons, so the splitting of longitudinal from transverse optical modes is missing at Γ and rough near it.
Ordinary hydrogen gives neutrons a large incoherent background, and the deuteride's strengths would differ.


The expansion behind the warm cell proved to hang on the size of the strains used to find it, so that cell and its lines' angles
  are rough.